# Fermi surface and conduction: Sc5Sb2H21, polymorph S19

The nominal charges in Sc5Sb2H21 are Sc +3, Sb +3 and H -1.

The Fermi surface of state S19, which stands for 100% of the polymorph at 300 K (VASP, r²SCAN without spin polarisation or U; no spin–orbit coupling; BoltzTraP2; directions are Cartesian; ± is the change on a mesh twice as coarse)
| Quantity at 300 K | Value |
| --- | --- |
| Bands that are partly filled | 4 |
| The widest one's width (eV) | 1.39 |
| States per eV and atom | 0.110 ± 0.016 |
| Mean σ/τ (10¹⁹ S/(m s)) | 8.2 ± 3.0 |
| Unscreened plasma energy along (0.00, 0.00, 1.00) (eV) | 0.014 ± 0.004 |
| Unscreened plasma energy along (1.00, 0.00, 0.00) (eV) | 0.94 ± 0.16 |
| Unscreened plasma energy along (0.00, 1.00, 0.00) (eV) | 3.3 ± 0.7 |
| Root mean square speed (10⁶ m/s) | 0.41 |
| Resistivity times free path, for grains side by side (10⁻¹⁶ Ω m²) | 62 ± 7 |
| Seebeck coefficient with one time between collisions (μV/K) | +10 ± 15 |

Conditions
The crystal conducts over twenty times worse along (0.00, 0.00, 1.00) than across it, so band transport hardly applies that way.

Wall time and hardware
VASP, r²SCAN, the density and the bands on the dense mesh, with their sums; 56 atoms; 13097 s on 16 CPUs (AMD EPYC)
